# Thermoelectric transport: NaLi6Cr8CuO28, polymorph S38

The nominal charges in NaLi6Cr8CuO28 are Na +1, Li +1, Cr +6, Cu +1 and O -2.

Seebeck coefficient from the bands alone at 300 K, by net doping, for S38 with a gap of 2.39 eV, in μV/K (VASP, r²SCAN without spin–orbit coupling; BoltzTraP2; ± is the largest change with a tenth of the k-points left out)
| State | Carriers | 10¹⁸ per cm³ | 10¹⁹ | 10²⁰ | 10¹⁹, with the rate following the density of states |
| --- | --- | --- | --- | --- | --- |
| S38 | holes (too heavy for band transport) | +710 | +511 ± 1 | +312 | +507 |
| S38 | electrons (too heavy for band transport) | −688 | −489 ± 1 | −290 | −468 |

No power factor or zT
Neither is given for holes and electrons, since their scattering wasn't calculated.
